# A search for the first reaction for S2: CaAlSClO

Its self-consistent runs, the preliminary ones and those for corrections included. Energies and band edges depend on the cutoff and k-points, and different programs and functionals share no zero
| Program | Functional | Cutoff (eV) | Cell | Å³/atom | k-points | Energy (eV) | Pressure (GPa) | Largest force (eV/Å) |
| --- | --- | --- | --- | --- | --- | --- | --- | --- |
| VASP | r2scan+rvv10 (spin) | 500 | Al4O6 | 8.514 | 13 | −95.09788 |  | 0.0292 |
| VASP | r2scan+rvv10 | 600 | Al4O6 | 8.441 | 10 | −95.10422 | 0.030 | 0.0027 |
| VASP | r2scan+rvv10 | 600 | Al4O6 | 8.441 | 32 | −95.10554 | 0.064 | 0.0028 |
| VASP | r2scan+rvv10 (spin) | 500 | Ca4Cl8 | 27.810 | 8 | −126.04360 |  | 0.0229 |
| VASP | r2scan+rvv10 | 600 | Ca4Cl8 | 27.162 | 6 | −126.08875 | 0.043 | 0.0063 |
| VASP | r2scan+rvv10 | 600 | Ca4Cl8 | 27.162 | 20 | −126.09354 | 0.088 | 0.0058 |
| VASP | r2scan+rvv10 (spin) | 500 | Ca1S1 | 23.207 | 10 | −24.48434 |  | 0.0000 |
| VASP | r2scan+rvv10 | 600 | Ca1S1 | 22.828 | 8 | −24.48378 | −0.006 | 0.0000 |
| VASP | r2scan+rvv10 | 600 | Ca1S1 | 22.828 | 22 | −24.49353 | −0.056 | 0.0000 |
| VASP | r2scan+rvv10 (spin) | 500 | Ca8Al16S32 | 21.961 | 3 | −543.00367 |  | 0.0727 |
| VASP | r2scan+rvv10 | 600 | Ca8Al16S32 | 21.521 | 3 | −543.12737 | 0.009 | 0.0103 |
| VASP | r2scan+rvv10 | 600 | Ca8Al16S32 | 21.521 | 8 | −543.14077 | 0.068 | 0.0101 |
| VASP | r2scan+rvv10 (spin) | 500 | Cl16Ca8 | 25.134 | 5 | −252.26196 |  | 0.0472 |
| VASP | r2scan+rvv10 | 600 | Cl16Ca8 | 24.484 | 5 | −252.37546 | 0.020 | 0.0044 |
| VASP | r2scan+rvv10 | 600 | Cl16Ca8 | 24.484 | 16 | −252.37615 | 0.073 | 0.0047 |
| VASP | r2scan+rvv10 (spin) | 500 | Ca2Cl4 | 28.445 | 10 | −62.99576 |  | 0.0091 |
| VASP | r2scan+rvv10 | 600 | Ca2Cl4 | 27.323 | 10 | −63.03186 | 0.008 | 0.0036 |
| VASP | r2scan+rvv10 | 600 | Ca2Cl4 | 27.323 | 35 | −63.03462 | 0.057 | 0.0029 |
| VASP | r2scan+rvv10 | 600 | O1H2 | 650.000 | 1 | −15.06425 | −0.002 | 0.0013 |
| VASP | r2scan+rvv10 | 600 | O1H2 | 650.000 | 1 | −15.06426 | −0.002 | 0.0012 |
| VASP | r2scan+rvv10 (spin) | 500 | H24O12 | 7.553 | 6 | −189.25167 |  | 0.1471 |
| VASP | r2scan+rvv10 | 600 | H24O12 | 7.623 | 6 | −189.36404 | 0.038 | 0.0118 |
| VASP | r2scan+rvv10 | 600 | H24O12 | 7.623 | 16 | −189.36341 | −0.243 | 0.0126 |
| VASP | r2scan+rvv10 (spin) | 500 | H24O12 | 7.799 | 6 | −189.14530 |  | 0.1302 |
| VASP | r2scan+rvv10 | 600 | H24O12 | 7.701 | 6 | −189.29031 | 0.011 | 0.0062 |
| VASP | r2scan+rvv10 | 600 | H24O12 | 7.701 | 18 | −189.29003 | −0.193 | 0.0065 |
| VASP | r2scan+rvv10 (spin) | 500 | H8O4 | 6.227 | 12 | −63.04217 |  | 0.1829 |
| VASP | r2scan+rvv10 | 600 | H8O4 | 6.065 | 12 | −63.09342 | 0.128 | 0.0228 |
| VASP | r2scan+rvv10 | 600 | H8O4 | 6.065 | 40 | −63.09322 | −0.156 | 0.0229 |
| VASP | r2scan+rvv10 (spin) | 500 | H16S8 | 15.047 | 6 | −121.36924 |  | 0.0633 |
| VASP | r2scan+rvv10 | 600 | H16S8 | 14.144 | 5 | −121.42467 | 0.048 | 0.0147 |
| VASP | r2scan+rvv10 | 600 | H16S8 | 14.144 | 22 | −121.47370 | −0.056 | 0.0330 |
| VASP | r2scan+rvv10 | 600 | S1H2 | 650.000 | 1 | −14.82476 | −0.001 | 0.0002 |
